# A search for the voltage window for F2-1: Cs15Na3Nb2V2AsPO24

Its self-consistent runs, the preliminary ones and those for corrections included. Energies and band edges depend on the cutoff and k-points, and different programs and functionals share no zero
| Program | Functional | Cutoff (eV) | Cell | Å³/atom | k-points | Energy (eV) | Pressure (GPa) | Largest force (eV/Å) |
| --- | --- | --- | --- | --- | --- | --- | --- | --- |
| VASP | r2scan+rvv10 (spin) | 500 | Cs12As4O16 | 23.430 | 5 | −525.66112 |  | 0.0414 |
| VASP | r2scan+rvv10 | 600 | Cs12As4O16 | 22.895 | 3 | −525.65860 | 0.043 | 0.0133 |
| VASP | r2scan+rvv10 | 600 | Cs12As4O16 | 22.895 | 12 | −525.66945 | 0.017 | 0.0095 |
| VASP | r2scan+rvv10 (spin) | 500 | Cs12Nb4O16 | 24.878 | 5 | −588.49510 |  | 0.0682 |
| VASP | r2scan+rvv10 | 600 | Cs12Nb4O16 | 24.163 | 4 | −588.59347 | 0.009 | 0.0232 |
| VASP | r2scan+rvv10 | 600 | Cs12Nb4O16 | 24.163 | 12 | −588.59576 | 0.011 | 0.0218 |
| VASP | r2scan+rvv10 (spin) | 500 | Cs4Na2P2O8 | 18.113 | 10 | −214.51287 |  | 0.0725 |
| VASP | r2scan+rvv10 | 600 | Cs4Na2P2O8 | 17.588 | 6 | −214.56288 | −0.027 | 0.0386 |
| VASP | r2scan+rvv10 | 600 | Cs4Na2P2O8 | 17.588 | 25 | −214.56293 | −0.001 | 0.0360 |
| VASP | r2scan+rvv10 (spin) | 500 | Cs4Na2V2O8 | 19.422 | 8 | −228.26300 |  | 0.3905 |
| VASP | r2scan+rvv10 | 600 | Cs4Na2V2O8 | 18.860 | 6 | −228.35001 | −0.008 | 0.0118 |
| VASP | r2scan+rvv10 | 600 | Cs4Na2V2O8 | 18.860 | 25 | −228.34978 | 0.032 | 0.0112 |
| VASP | r2scan+rvv10 (spin) | 500 | Cs18As6 | 47.546 | 4 | −569.26271 |  | 0.0323 |
| VASP | r2scan+rvv10 | 600 | Cs18As6 | 45.530 | 4 | −569.34675 | 0.005 | 0.0044 |
| VASP | r2scan+rvv10 | 600 | Cs18As6 | 45.530 | 6 | −569.37562 | 0.000 | 0.0037 |
| VASP | r2scan+rvv10 (spin) | 500 | Na2O1 | 13.767 | 10 | −16.54426 |  | 0.0000 |
| VASP | r2scan+rvv10 | 600 | Na2O1 | 13.576 | 8 | −16.54384 | −0.016 | 0.0000 |
| VASP | r2scan+rvv10 | 600 | Na2O1 | 13.576 | 29 | −16.54560 | 0.182 | 0.0000 |
| VASP | r2scan+rvv10 (spin) | 500 | Cs12As4O12 | 26.337 | 4 | −490.06973 |  | 0.2327 |
| VASP | r2scan+rvv10 | 600 | Cs12As4O12 | 25.286 | 2 | −490.15418 | 0.014 | 0.0145 |
| VASP | r2scan+rvv10 | 600 | Cs12As4O12 | 25.286 | 6 | −490.15651 | −0.003 | 0.0154 |
| VASP | r2scan+rvv10 (spin) | 500 | Cs12P4O16 | 22.087 | 5 | −519.88487 |  | 0.0466 |
| VASP | r2scan+rvv10 | 600 | Cs12P4O16 | 21.500 | 5 | −519.95219 | −0.046 | 0.0123 |
| VASP | r2scan+rvv10 | 600 | Cs12P4O16 | 21.500 | 12 | −519.95267 | 0.006 | 0.0138 |
| VASP | r2scan+rvv10 (spin) | 500 | Cs2O4 | 23.750 | 20 | −81.56506 |  | 0.4221 |
| VASP | r2scan+rvv10 (spin) | 600 | Cs2O4 | 22.741 | 20 | −81.63132 | −0.001 | 0.0208 |
| VASP | r2scan+rvv10 (spin) | 600 | Cs2O4 | 22.732 | 22 | −81.63101 | −0.004 | 0.0166 |
| VASP | r2scan+rvv10 | 500 | Cs2O4 | 22.732 | 38 | −80.74075 |  | 0.1593 |
| VASP | r2scan+rvv10 (spin) | 500 | Cs2O4 | 22.732 | 38 | −81.62318 |  | 0.0160 |
| VASP | r2scan+rvv10 (spin) | 500 | Cs2O4 | 22.732 | 38 | −81.60143 |  | 0.0294 |
| VASP | r2scan+rvv10 (spin) | 500 | Cs4O8 | 22.732 | 21 | −163.24276 |  | 0.0251 |
| VASP | r2scan+rvv10 (spin) | 500 | Cs2O4 | 22.732 | 42 | −81.62289 |  | 0.0165 |
| VASP | r2scan+rvv10 (spin) | 500 | Cs4O8 | 22.732 | 21 | −163.20808 |  | 0.0222 |
| VASP | r2scan+rvv10 (spin) | 600 | Cs4O8 | 22.822 | 14 | −163.25452 | −0.017 | 0.0342 |
| VASP | r2scan+rvv10 (spin) | 600 | Cs2O4 | 22.732 | 86 | −81.63135 | −0.037 | 0.0167 |
| VASP | r2scan+rvv10 (spin) | 500 | Cs2O4 | 23.750 | 56 | −81.56454 |  | 0.4255 |
| VASP | r2scan+rvv10 (spin) | 500 | Cs2O4 | 23.750 | 56 | −81.55521 |  | 0.3582 |
| VASP | r2scan+rvv10 (spin) | 500 | Cs4O8 | 23.750 | 28 | −163.13842 |  | 0.3957 |
| VASP | r2scan+rvv10 (spin) | 500 | Cs2O4 | 23.750 | 55 | −81.56428 |  | 0.4257 |
| VASP | r2scan+rvv10 (spin) | 600 | Cs4O8 | 22.824 | 12 | −163.25256 | 0.003 | 0.0144 |
| VASP | r2scan+rvv10 (spin) | 600 | Cs4O8 | 22.824 | 14 | −163.25440 | −0.019 | 0.0062 |
| VASP | r2scan+rvv10 (spin) | 500 | Cs8Nb8O24 | 18.853 | 5 | −666.88690 |  | 0.0535 |
| VASP | r2scan+rvv10 | 600 | Cs8Nb8O24 | 18.565 | 4 | −666.98255 | 0.006 | 0.0180 |
| VASP | r2scan+rvv10 | 600 | Cs8Nb8O24 | 18.565 | 15 | −666.98409 | 0.011 | 0.0182 |
| VASP | r2scan+rvv10 (spin) | 500 | Cs4V2O7 | 21.893 | 8 | −209.68275 |  | 0.4219 |
| VASP | r2scan+rvv10 | 600 | Cs4V2O7 | 21.156 | 7 | −209.76407 | 0.011 | 0.0325 |
| VASP | r2scan+rvv10 | 600 | Cs4V2O7 | 21.156 | 25 | −209.76518 | −0.013 | 0.0304 |
| VASP | r2scan+rvv10 (spin) | 500 | Cs14Nb2O12 | 28.006 | 6 | −541.79101 |  | 0.0815 |
| VASP | r2scan+rvv10 | 600 | Cs14Nb2O12 | 27.150 | 4 | −541.86184 | 0.036 | 0.0171 |
| VASP | r2scan+rvv10 | 600 | Cs14Nb2O12 | 27.150 | 11 | −541.86229 | 0.038 | 0.0177 |
| VASP | r2scan+rvv10 (spin) | 500 | Cs6V2O8 | 25.893 | 8 | −272.66624 |  | 0.3289 |
| VASP | r2scan+rvv10 | 600 | Cs6V2O8 | 24.435 | 5 | −272.82818 | 0.022 | 0.0245 |
| VASP | r2scan+rvv10 | 600 | Cs6V2O8 | 24.430 | 5 | −272.82856 | 0.006 | 0.0055 |
| VASP | r2scan+rvv10 | 600 | Cs6V2O8 | 24.430 | 20 | −272.82954 | −0.005 | 0.0049 |

Further known sources of error: forms, sites, paths or phases that the search missed.
